# Local structure and the atoms' vibrations: SrVPo3, polymorph S40

The nominal charges in SrVPo3 are Sr +2, V +4 and Po -2.

Local structure and the atoms' vibrations of polymorph S40: near contacts, from PET-MAD's harmonic phonons
| Pair | Contacts in the primitive cell | Mean length (Å) | Static variance (Å²) | Thermal σ² at 20 K (Å²) | At 300 K | Range of lengths (Å) | Range of σ² at 300 K |
| --- | --- | --- | --- | --- | --- | --- | --- |
| V–V | 16 | 2.590 | 0.0620 | 0.0039 | 0.0172 | 2.209 to 2.935 | 0.0057 to 0.0812 |
| Sr–V | 22 | 4.335 | 0.0341 | 0.0048 | 0.0272 | 4.030 to 4.729 | 0.0178 to 0.0367 |
| V–Po | 50 | 2.794 | 0.0120 | 0.0025 | 0.0092 | 2.573 to 3.041 | 0.0037 to 0.0392 |
| Sr–Po | 108 | 3.559 | 0.0156 | 0.0035 | 0.0211 | 3.291 to 3.920 | 0.0094 to 0.0563 |

The atoms' vibrations in S40, where β is the reduced partition function ratio for a nominal isotope one unit heavier than the element's mean mass
| Element | Kinetic energy at 300 K (meV) | Mean force constant (N/m) | 1000 ln β per mass unit at 300 K | At 600 K |
| --- | --- | --- | --- | --- |
| V | 41.95 | 131 | 2.36 | 0.60 |
| Sr | 39.43 | 45 | 0.28 | 0.07 |
| Po | 39.20 | 71 | not calculated | not calculated |

Limits and warnings
The motion is harmonic, so the peaks are symmetric. These values have no error bar of their own.
For these phonons DFT's structure of S40 was relaxed afresh in PET-MAD, which changed it by −0.7% in volume and up to 0.84 Å in an atom's place. The phonons are those of the result, which can differ from the search's structure too.
With the force constants interpolated between the supercell's own wave vectors, S40 has imaginary modes down to 0.19i THz, which are left out of any sum that meets them. At q = (0, 1/2, 0) in the conventional cell's reciprocal axes, interpolation gives 0.19i THz, and a supercell that holds that wave vector gives 0.37 THz. So that mode is an artefact of the interpolation.
The potential has no spins, so magnetic order, its heat capacity and its coupling to the lattice are left out.
In S40 47% of the rms force at 300 K isn't harmonic, so its values at that temperature and above are rough.
No separate long-range electric term is added to the phonons, so the splitting of longitudinal from transverse optical modes is missing at Γ and rough near it.
The list of V–V contacts stops at a gap after 2.935 Å. The next, at 3.107 Å, is still a close one, so the count doesn't give the coordination number.
No neutron scattering length is tabulated for Po in pymatgen, so no G(r) is given for neutrons.

Potential
The potential here is PET-MAD (pet-mad-s v1.6.0), an open one that learned r²SCAN and covers these elements. It has no spin–orbit coupling, and no bar covers that. Po is given a mass of 208.98, and the heat and damage of radioactive decay are left out.

Wall time and hardware
The phonons and the pair distributions, in PET-MAD, for S40 (60 atoms in the cell): 304 s on 60 CPU cores, of which the potential used 32.
